# More states and competing phases in DFT: Sc5Sb2H21

DFT here is VASP in r²SCAN+rVV10.

Sc4SbH10, as DFT relaxed it:
P63/mmc; a 3.389, b 3.389, c 27.279, α 90.0, β 90.0, γ 120.0
Sc 4f 0.333 0.667 0.336
Sc 4f 0.667 0.333 0.445
Sb 2d 0.667 0.333 0.250
H 4e 0.000 0.000 0.161
H 4f 0.667 0.333 0.134
H 4f 0.333 0.667 0.410
H 4e 0.000 0.000 0.445
H 4f 0.333 0.667 0.480
Sc has 7 or 11 H at 1.96–2.18 Å.

The relaxation of Sc4SbH10 on the coarser k-mesh, printed by the script:
step   energy/eV  volume/Å³  force/(eV/Å)  pressure/GPa  cycles
   1  -247.08752    267.587        0.1487         1.363       7
   2  -247.11473    270.818        0.1122        -0.039      12
   3  -247.12867    271.369        0.0254        -0.112      11
   4  -247.05019    271.369         0.112        -0.057       9
   5  -247.05326    271.384        0.0258         0.034      13

VASP's OSZICAR for Sc4SbH10, on the final 11×11×2 k-mesh:
       N       E                     dE             d eps       ncg     rms          rms(c)
DAV:   1    -0.247121279077E+03   -0.24712E+03   -0.38050E+00 12100   0.139E+01    0.178E+00
DAV:   2    -0.247057609187E+03    0.63670E-01   -0.31992E-01 13330   0.108E+01    0.664E-01
DAV:   3    -0.247059349697E+03   -0.17405E-02   -0.88605E-02 13420   0.511E+00    0.331E-01
DAV:   4    -0.247061040455E+03   -0.16908E-02   -0.22826E-02 13330   0.246E+00    0.189E-01
DAV:   5    -0.247061925316E+03   -0.88486E-03   -0.31857E-03 12970   0.174E+00    0.763E-02
DAV:   6    -0.247062163639E+03   -0.23832E-03   -0.99612E-04 12930   0.341E-01    0.308E-02
DAV:   7    -0.247062173603E+03   -0.99639E-05   -0.11688E-04 10280   0.181E-01    0.226E-02
DAV:   8    -0.247062163013E+03    0.10590E-04   -0.16125E-05  8010   0.209E-01    0.511E-03
DAV:   9    -0.247062161885E+03    0.11288E-05   -0.36151E-06  6870   0.131E-01
   1 F= -.24706216E+03 E0= -.24705326E+03  d E =-.177948E-01

Sc5Sb2H9, as DFT relaxed it:
Cm; a 10.772, b 3.828, c 10.198, α 90.0, β 115.9, γ 90.0
Sc 2a 0.190 0.000 0.666
Sc 2a 0.985 0.000 0.909
Sc 2a 0.652 0.500 0.288
Sc 2a 0.868 0.500 0.117
Sc 2a 0.944 0.500 0.608
Sb 2a 0.194 0.500 0.894
Sb 2a 0.893 0.000 0.357
H 4b 0.864 0.750 0.725
H 2a 0.117 0.500 0.584
H 2a 0.073 0.500 0.254
H 2a 0.457 0.000 0.977
H 2a 0.240 0.000 0.504
H 2a 0.014 0.000 0.677
H 2a 0.674 0.500 0.106
H 2a 0.971 0.000 0.109
Sc has 5 or 6 H at 1.95–2.23 Å.

The relaxation of Sc5Sb2H9 on the coarser k-mesh, printed by the script:
step   energy/eV  volume/Å³  force/(eV/Å)  pressure/GPa  cycles
   1   -160.8727    186.609        0.0786          1.24       9
   2  -160.88739    189.129        0.0268        -0.042      13
   3  -160.88787    189.149        0.0139        -0.012      13

VASP's OSZICAR for Sc5Sb2H9, on the final 7×5×3 k-mesh:
       N       E                     dE             d eps       ncg     rms          rms(c)
DAV:   1    -0.160901688711E+03   -0.16090E+03   -0.28760E+00 13984   0.424E+01    0.130E+00
DAV:   2    -0.160887792760E+03    0.13896E-01   -0.25804E-01 14256   0.127E+01    0.556E-01
DAV:   3    -0.160895685365E+03   -0.78926E-02   -0.72192E-02 14304   0.307E+00    0.268E-01
DAV:   4    -0.160897628618E+03   -0.19433E-02   -0.92962E-03 14384   0.182E+00    0.151E-01
DAV:   5    -0.160898481612E+03   -0.85299E-03   -0.21119E-03 13720   0.102E+00    0.389E-02
DAV:   6    -0.160898539788E+03   -0.58176E-04   -0.48711E-04 13136   0.534E-01    0.166E-02
DAV:   7    -0.160898551686E+03   -0.11898E-04   -0.11953E-04 11816   0.129E-01    0.909E-03
DAV:   8    -0.160898552069E+03   -0.38388E-06   -0.10687E-05  8192   0.994E-02
   1 F= -.16089855E+03 E0= -.16089855E+03  d E =-.209222E-15

Sc5Sb2H11, as DFT relaxed it:
P1; a 6.395, b 6.640, c 10.159, α 70.9, β 85.8, γ 75.0
Sc 0.901 0.274 0.454
Sc 0.184 0.588 0.183
Sc 0.194 0.994 0.868
Sc 0.339 0.354 0.574
Sc 0.754 0.908 0.758
Sc 0.899 0.773 0.453
Sc 0.196 0.079 0.194
Sc 0.196 0.491 0.868
Sc 0.339 0.853 0.576
Sc 0.756 0.407 0.758
Sb 0.558 0.094 0.980
Sb 0.530 0.172 0.346
Sb 0.558 0.599 0.980
Sb 0.536 0.669 0.340
H 0.009 0.265 0.916
H 0.902 0.964 0.572
H 0.101 0.500 0.402
H 0.019 0.343 0.259
H 0.180 0.307 0.746
H 0.428 0.020 0.697
H 0.664 0.246 0.627
H 0.876 0.248 0.132
H 0.922 0.111 0.765
H 0.174 0.388 0.074
H 0.165 0.153 0.563
H 0.028 0.744 0.947
H 0.902 0.465 0.571
H 0.101 0.997 0.404
H 0.878 0.136 0.125
H 0.171 0.808 0.750
H 0.428 0.520 0.697
H 0.663 0.746 0.626
H 0.020 0.839 0.259
H 0.923 0.614 0.765
H 0.171 0.902 0.074
H 0.166 0.654 0.560
Sc has 5 to 7 H at 1.93–2.23 Å; H–H contacts of 0.77 Å.

The relaxation of Sc5Sb2H11 on the coarser k-mesh, printed by the script:
step   energy/eV  volume/Å³  force/(eV/Å)  pressure/GPa  cycles
   1  -334.96429    388.382        0.2143         1.365      17
   2   -334.9724    395.035        0.2256         0.349      13
   3   -335.0159    396.408        0.0853        -0.457      13
   4  -335.02014    393.251         0.062        -0.011      13
   5  -335.02437    394.245        0.0294        -0.071      13
   6  -335.04619    394.245        0.3005        -0.153      17
   7  -335.01792    387.041        0.3142         1.002      13
   8  -335.09344    393.638        0.1226        -0.054      14
   9  -335.09735    393.673        0.0731        -0.074      14
  10  -335.09895    393.401        0.0403        -0.022      13
  11  -335.09981    393.745        0.0173        -0.082      14

VASP's OSZICAR for Sc5Sb2H11, on the final 6×6×4 k-mesh:
       N       E                     dE             d eps       ncg     rms          rms(c)
DAV:   1    -0.335347560739E+03   -0.33535E+03   -0.66877E+00 40368   0.472E+01    0.265E+00
DAV:   2    -0.335060775948E+03    0.28678E+00   -0.85450E-01 41760   0.631E+01    0.109E+00
DAV:   3    -0.335090249902E+03   -0.29474E-01   -0.58177E-01 41952   0.105E+01    0.575E-01
DAV:   4    -0.335095145587E+03   -0.48957E-02   -0.10182E-01 41952   0.566E+00    0.298E-01
DAV:   5    -0.335098946975E+03   -0.38014E-02   -0.24730E-02 41944   0.101E+00    0.106E-01
DAV:   6    -0.335099812622E+03   -0.86565E-03   -0.76103E-03 41280   0.976E-01    0.550E-02
DAV:   7    -0.335100125277E+03   -0.31265E-03   -0.30420E-03 37912   0.392E-01    0.205E-02
DAV:   8    -0.335100259821E+03   -0.13454E-03   -0.13985E-03 30792   0.258E-01    0.805E-03
DAV:   9    -0.335100326067E+03   -0.66247E-04   -0.69598E-04 24000   0.144E-01    0.388E-03
DAV:  10    -0.335100361343E+03   -0.35276E-04   -0.35970E-04 23712   0.132E-01    0.217E-03
DAV:  11    -0.335100379492E+03   -0.18149E-04   -0.19053E-04 23040   0.919E-02    0.144E-03
DAV:  12    -0.335100389802E+03   -0.10310E-04   -0.10109E-04 22328   0.880E-02
   1 F= -.33510039E+03 E0= -.33509980E+03  d E =-.118945E-02

Sc2SbH5, as DFT relaxed it:
Pmma; a 5.862, b 3.237, c 9.172, α 90.0, β 90.0, γ 90.0
Sc 2f 0.250 0.500 0.805
Sc 2e 0.250 0.000 0.174
Sb 2f 0.750 0.500 0.540
H 4i 0.566 0.000 0.256
H 4j 0.930 0.500 0.880
H 2e 0.250 0.000 0.951
Sc has 7 or 8 H at 1.99–2.10 Å.

The relaxation of Sc2SbH5 on the coarser k-mesh, printed by the script:
step   energy/eV  volume/Å³  force/(eV/Å)  pressure/GPa  cycles
   1  -148.39168    170.267        0.2179         1.589       8
   2  -148.41353    173.695        0.2166         0.087      12
   3  -148.42552    174.267        0.1053        -0.044      10
   4  -148.42843    174.414        0.0117        -0.098      11
   5  -148.39639    174.414        0.1014        -0.122       8
   6  -148.38482    170.947         0.108         1.347      11
   7  -148.40882    173.987        0.0106        -0.145      12
   8  -148.40927    174.049        0.0048         -0.18      10

VASP's OSZICAR for Sc2SbH5, on the final 10×6×4 k-mesh:
       N       E                     dE             d eps       ncg     rms          rms(c)
DAV:   1    -0.148421077781E+03   -0.14842E+03   -0.24961E+00 17440   0.165E+01    0.119E+00
DAV:   2    -0.148406234853E+03    0.14843E-01   -0.14089E-01 18064   0.756E+00    0.535E-01
DAV:   3    -0.148410956742E+03   -0.47219E-02   -0.43882E-02 18130   0.506E+00    0.251E-01
DAV:   4    -0.148412230549E+03   -0.12738E-02   -0.56875E-03 17933   0.429E+00    0.111E-01
DAV:   5    -0.148412551983E+03   -0.32143E-03   -0.15866E-03 17522   0.951E-01    0.311E-02
DAV:   6    -0.148412559826E+03   -0.78428E-05   -0.21079E-04 16309   0.552E-01    0.158E-02
DAV:   7    -0.148412564738E+03   -0.49124E-05   -0.76271E-05 13555   0.136E-01    0.435E-03
DAV:   8    -0.148412566534E+03   -0.17952E-05   -0.65254E-06  9947   0.665E-02
   1 F= -.14841257E+03 E0= -.14840926E+03  d E =-.661499E-02

ScSbH, as DFT relaxed it:
C2221; a 6.123, b 9.455, c 6.846, α 90.0, β 90.0, γ 90.0
Sc 8c 0.279 0.191 0.391
Sb 4a 0.094 0.000 0.000
Sb 4b 0.500 0.068 0.750
H 8c 0.604 0.238 0.376
Sc has 3 H at 2.01–2.04 Å.

The relaxation of ScSbH on the coarser k-mesh, printed by the script:
step   energy/eV  volume/Å³  force/(eV/Å)  pressure/GPa  cycles
   1  -178.20191    194.598        0.0916         1.496      21
   2  -178.22148    198.017        0.0307        -0.051      14
   3  -178.22174    197.939        0.0186         0.235      16
   4   -178.2189    198.417        0.0921        -0.138      20
   5  -178.22167    198.131        0.0163        -0.113      33
   6  -178.22176     198.07         0.005         0.275      17
   7  -178.22166     198.14        0.0053        -0.128      27
   8  -178.22165     198.12        0.0045         0.196      24
   9  -178.22166    198.134        0.0103         0.617      23
  10  -178.22167    198.145        0.0024         0.445      21
  11  -178.22129     198.18        0.0314        -0.119      22
  12  -178.22165    198.149        0.0067        -0.007      19

VASP's OSZICAR for ScSbH, on the final 7×7×5 k-mesh:
       N       E                     dE             d eps       ncg     rms          rms(c)
DAV:   1    -0.178227287692E+03   -0.17823E+03   -0.39891E+00 13440   0.270E+01    0.155E+00
DAV:   2    -0.178205768727E+03    0.21519E-01   -0.51555E-01 13824   0.279E+01    0.755E-01
DAV:   3    -0.178229050733E+03   -0.23282E-01   -0.23036E-01 13824   0.112E+01    0.490E-01
DAV:   4    -0.178236073317E+03   -0.70226E-02   -0.48146E-02 13824   0.829E+00    0.196E-01
DAV:   5    -0.178238324369E+03   -0.22511E-02   -0.20410E-02 13824   0.453E+00    0.573E-02
DAV:   6    -0.178239178799E+03   -0.85443E-03   -0.84110E-03 13824   0.105E+00    0.366E-02
DAV:   7    -0.178239505751E+03   -0.32695E-03   -0.33261E-03 12888   0.650E-01    0.245E-02
DAV:   8    -0.178239667971E+03   -0.16222E-03   -0.16369E-03  9760   0.656E-01    0.110E-02
DAV:   9    -0.178239752573E+03   -0.84601E-04   -0.89164E-04  9312   0.423E-01    0.529E-03
DAV:  10    -0.178239797398E+03   -0.44825E-04   -0.45193E-04 11240   0.175E-01    0.454E-03
DAV:  11    -0.178239818468E+03   -0.21070E-04   -0.21114E-04  7776   0.143E-01    0.348E-03
DAV:  12    -0.178239829234E+03   -0.10766E-04   -0.11382E-04  7224   0.113E-01    0.185E-03
DAV:  13    -0.178239835500E+03   -0.62654E-05   -0.61182E-05  7528   0.747E-02    0.143E-03
DAV:  14    -0.178239838209E+03   -0.27093E-05   -0.28851E-05  6912   0.724E-02
   1 F= -.17823984E+03 E0= -.17823766E+03  d E =-.434717E-02

